# A switching path for S1: EuAs3W3O18

Its self-consistent runs, the preliminary ones and those for corrections included. Energies and band edges depend on the cutoff and k-points, and different programs and functionals share no zero
| Program | Functional | Cutoff (eV) | Cell | Å³/atom | k-points | Energy (eV) | Pressure (GPa) | Largest force (eV/Å) |
| --- | --- | --- | --- | --- | --- | --- | --- | --- |
| VASP | r2scan+rvv10 (spin) | 600 | Eu2W6As6O36 | 12.145 | 8 | −786.04506 | 0.370 | 0.2039 |
| VASP | r2scan+rvv10 (spin) | 600 | Eu2W6As6O36 | 12.169 | 8 | −786.05348 | −0.035 | 0.0138 |
| VASP | r2scan+rvv10 (spin) | 600 | Eu2W6As6O36 | 12.169 | 18 | −786.05369 | −0.015 | 0.0136 |
| VASP | r2scan+rvv10 (spin) | 600 | Eu2W6As6O36 | 12.169 | 18 | −786.05363 | −0.008 | 0.0137 |
| VASP | r2scan+rvv10 (spin) | 600 | Eu2W6As6O36 | 12.169 | 14 | −786.05295 | −0.023 | 0.0135 |
| VASP | r2scan+rvv10 (spin) | 600 | Eu2W6As6O36 | 12.170 | 14 | −786.02682 | 0.001 | 0.4185 |
| VASP | r2scan+rvv10 (spin) | 600 | Eu2W6As6O36 | 12.176 | 14 | −785.81964 | 0.193 | 1.2674 |
| VASP | r2scan+rvv10 (spin) | 600 | Eu2W6As6O36 | 12.232 | 14 | −784.17304 | 1.705 | 3.7512 |
| VASP | r2scan+rvv10 (spin) | 600 | Eu2W6As6O36 | 12.419 | 14 | −781.25103 | 4.597 | 6.1457 |
| VASP | r2scan+rvv10 (spin) | 600 | Eu2W6As6O36 | 12.728 | 14 | −783.55307 | 4.030 | 4.9522 |
| VASP | r2scan+rvv10 (spin) | 600 | Eu2W6As6O36 | 13.153 | 14 | −789.59668 | −0.166 | 0.2118 |
| VASP | r2scan+rvv10 (spin) | 600 | Eu2W6As6O36 | 12.170 | 14 | −786.04641 | −0.015 | 0.2075 |
| VASP | r2scan+rvv10 (spin) | 600 | Eu2W6As6O36 | 12.171 | 14 | −785.99407 | 0.037 | 0.6311 |
| VASP | r2scan+rvv10 (spin) | 600 | Eu2W6As6O36 | 12.185 | 14 | −785.53751 | 0.456 | 1.9156 |
| VASP | r2scan+rvv10 (spin) | 600 | Eu2W6As6O36 | 12.310 | 14 | −782.47853 | 3.338 | 5.1877 |
| VASP | r2scan+rvv10 (spin) | 600 | Eu2W6As6O36 | 12.558 | 14 | −781.41643 | 4.975 | 6.1775 |
| VASP | r2scan+rvv10 (spin) | 600 | Eu2W6As6O36 | 12.926 | 14 | −787.14814 | 1.850 | 4.6042 |
